# A swap for S515-a: Zn3Ga8Co

Its self-consistent runs, the preliminary ones and those for corrections included. Energies and band edges depend on the cutoff and k-points, and different programs and functionals share no zero
| Program | Functional | Cutoff (eV) | Cell | Å³/atom | k-points | Energy (eV) | Pressure (GPa) | Largest force (eV/Å) |
| --- | --- | --- | --- | --- | --- | --- | --- | --- |
| Our DFT code | r2scan+rvv10 | 500 | Co2Zn6Ga16 | 16.546 | 6 | −90835.32795 | −0.192 | 0.0328 |
| Our DFT code | r2scan+rvv10 | 500 | Co2Zn6Ga16 | 16.538 | 18 | −90835.30742 | 0.008 | 0.0018 |
| Our DFT code | r2scan+rvv10 | 500 | Co2Zn6Ga16 | 16.538 | 30 | −90835.28711 | 0.028 | 0.0129 |
| Our DFT code | r2scan+rvv10 | 500 | Co8Zn24Ga64 | 16.538 | 10 | −363340.99225 | 0.140 | 0.0091 |
| Our DFT code | r2scan+rvv10 (spin) | 500 | Co8Zn24Ga64 | 16.538 | 10 | −363340.99225 | 0.140 | 0.0091 |
| Our DFT code | r2scan+rvv10 | 500 | Co8Zn24Ga64 | 16.538 | 10 | −363340.97824 | 0.147 | 0.0064 |
| Our DFT code | r2scan+rvv10 (spin) | 500 | Co8Zn24Ga64 | 16.538 | 10 | −363340.97824 | 0.147 | 0.0064 |
| Our DFT code | r2scan+rvv10 | 500 | Co8Ga64Zn24 | 16.538 | 10 | −363340.97407 | 0.133 | 0.0121 |
| Our DFT code | r2scan+rvv10 (spin) | 500 | Co8Ga64Zn24 | 16.538 | 10 | −363340.97407 | 0.133 | 0.0121 |
| Our DFT code | r2scan+rvv10 | 500 | Co2Zn6Ga16 | 16.538 | 60 | −90835.29504 | 0.027 | 0.0155 |
| Our DFT code | r2scan+rvv10 | 500 | Co2Zn6Ga16 | 16.538 | 18 | −90835.30742 |  |  |
| Our DFT code | r2scan+rvv10 | 500 | Co2Zn6Ga16 | 16.538 | 13 | −90835.28018 | 0.033 | 0.0264 |
| Our DFT code | r2scan+rvv10 | 500 | Co8Zn24Ga64 | 16.538 | 63 | −363341.05143 | 0.134 | 0.0446 |
| Our DFT code | r2scan+rvv10 | 500 | Co8Zn24Ga64 | 16.538 | 63 | −363341.03742 | 0.141 | 0.0436 |
| Our DFT code | r2scan+rvv10 | 500 | Co8Ga64Zn24 | 16.538 | 63 | −363341.02238 | 0.121 | 0.0497 |
| Our DFT code | r2scan+rvv10 | 500 | Co8Zn24Ga64 | 16.538 | 10 | −363341.12424 | 0.065 | 0.0065 |
